# The sliding calculation for F2-1: ZrTa2In3F23

Its self-consistent runs
| Program | Functional | Cutoff (eV) | Cell | Å³/atom | k-points | Energy (eV) | Pressure (GPa) | Largest force (eV/Å) |
| --- | --- | --- | --- | --- | --- | --- | --- | --- |
| VASP | r2scan+rvv10 | 600 | In6Zr2Ta4F46 | 13.763 | 16 | −705.40528 | −0.007 | 0.0804 |
| VASP | r2scan+rvv10 | 600 | In6Zr2Ta4F46 | 13.772 | 16 | −705.22476 | 0.081 | 0.9044 |
| VASP | r2scan+rvv10 | 600 | In6Zr2Ta4F46 | 13.895 | 16 | −705.38288 | −0.106 | 0.1139 |
| VASP | r2scan+rvv10 | 600 | In6Zr2Ta4F46 | 13.877 | 16 | −705.24835 | 0.001 | 0.8912 |
| VASP | r2scan+rvv10 | 600 | In6Zr2Ta4F46 | 14.063 | 16 | −703.21388 | 1.160 | 5.6103 |
| VASP | r2scan+rvv10 | 600 | In6Zr2Ta4F46 | 14.592 | 16 | −704.74311 | 0.116 | 1.0170 |
| VASP | r2scan+rvv10 | 600 | In6Zr2Ta4F46 | 14.957 | 16 | −704.85602 | −0.031 | 0.6893 |
| VASP | r2scan+rvv10 | 600 | In6Zr2Ta4F46 | 14.080 | 16 | −703.08525 | 1.189 | 6.7417 |
| VASP | r2scan+rvv10 | 600 | In6Zr2Ta4F46 | 14.609 | 16 | −704.75923 | 0.123 | 1.0904 |
| VASP | r2scan+rvv10 | 600 | In6Zr2Ta4F46 | 14.892 | 16 | −704.86156 | −0.009 | 0.5013 |
| VASP | r2scan+rvv10 | 600 | In6Zr2Ta4F46 | 14.371 | 16 | −704.08267 | 0.611 | 3.7685 |
| VASP | r2scan+rvv10 | 600 | In6Zr2Ta4F46 | 14.854 | 16 | −704.87133 | 0.021 | 0.8752 |
| VASP | r2scan+rvv10 | 600 | In6Zr2Ta4F46 | 14.975 | 16 | −704.89082 | −0.018 | 0.8544 |
| VASP | r2scan+rvv10 | 600 | In6Zr2Ta4F46 | 14.363 | 16 | −704.33374 | 0.477 | 2.7514 |
| VASP | r2scan+rvv10 | 600 | In6Zr2Ta4F46 | 14.786 | 16 | −704.90515 | 0.029 | 0.7904 |
| VASP | r2scan+rvv10 | 600 | In6Zr2Ta4F46 | 14.915 | 16 | −704.92284 | −0.036 | 0.6109 |
| VASP | r2scan+rvv10 | 600 | In6Zr2Ta4F46 | 14.045 | 16 | −703.84696 | 0.745 | 4.4849 |
| VASP | r2scan+rvv10 | 600 | In6Zr2Ta4F46 | 14.559 | 16 | −704.86748 | 0.048 | 0.8454 |
| VASP | r2scan+rvv10 | 600 | In6Zr2Ta4F46 | 14.773 | 16 | −704.91142 | −0.013 | 0.7365 |
| VASP | r2scan+rvv10 | 600 | In6Zr2Ta4F46 | 14.169 | 16 | −702.26208 | 1.364 | 10.4620 |
| VASP | r2scan+rvv10 | 600 | In6Zr2Ta4F46 | 14.698 | 16 | −704.66618 | 0.095 | 1.3734 |
| VASP | r2scan+rvv10 | 600 | In6Zr2Ta4F46 | 14.983 | 16 | −704.83266 | −0.012 | 0.5359 |
| VASP | r2scan+rvv10 | 600 | In6Zr2Ta4F46 | 15.080 | 16 | −704.84209 | −0.063 | 0.5391 |
| VASP | r2scan+rvv10 | 600 | In6Zr2Ta4F46 | 14.204 | 16 | −703.55383 | 0.887 | 2.9710 |
| VASP | r2scan+rvv10 | 600 | In6Zr2Ta4F46 | 14.733 | 16 | −704.88728 | −0.021 | 0.4655 |
| VASP | r2scan+rvv10 | 600 | In6Zr2Ta4F46 | 14.804 | 16 | −704.90175 | −0.038 | 0.4654 |
| VASP | r2scan+rvv10 | 600 | In6Zr2Ta4F46 | 14.063 | 16 | −704.36423 | 0.474 | 2.0675 |
| VASP | r2scan+rvv10 | 600 | In6Zr2Ta4F46 | 14.496 | 16 | −704.95524 | 0.008 | 0.6476 |
| VASP | r2scan+rvv10 | 600 | In6Zr2Ta4F46 | 14.606 | 16 | −704.97277 | −0.021 | 0.6442 |
| VASP | r2scan+rvv10 | 600 | In6Zr2Ta4F46 | 14.142 | 16 | −703.95177 | 0.735 | 2.4300 |
| VASP | r2scan+rvv10 | 600 | In6Zr2Ta4F46 | 14.671 | 16 | −704.92059 | −0.022 | 0.8517 |
| VASP | r2scan+rvv10 | 600 | In6Zr2Ta4F46 | 14.010 | 16 | −704.32565 | 0.499 | 2.4885 |
| VASP | r2scan+rvv10 | 600 | In6Zr2Ta4F46 | 14.489 | 16 | −704.99651 | −0.027 | 0.7348 |
| VASP | r2scan+rvv10 | 600 | In6Zr2Ta4F46 | 14.460 | 16 | −699.50736 | 2.547 | 17.6553 |
| VASP | r2scan+rvv10 | 600 | In6Zr2Ta4F46 | 14.989 | 16 | −704.48687 | 0.211 | 1.8154 |
| VASP | r2scan+rvv10 | 600 | In6Zr2Ta4F46 | 15.158 | 16 | −704.70520 | 0.075 | 0.9182 |
| VASP | r2scan+rvv10 | 600 | In6Zr2Ta4F46 | 15.361 | 16 | −704.78530 | −0.004 | 0.6452 |
| VASP | r2scan+rvv10 | 600 | In6Zr2Ta4F46 | 15.445 | 16 | −704.79258 | −0.010 | 0.6405 |
| VASP | r2scan+rvv10 | 600 | In6Zr2Ta4F46 | 14.107 | 16 | −704.28094 | 0.556 | 2.4866 |
| VASP | r2scan+rvv10 | 600 | In6Zr2Ta4F46 | 14.584 | 16 | −704.96722 | −0.033 | 0.4215 |
| VASP | r2scan+rvv10 | 600 | In6Zr2Ta4F46 | 14.089 | 16 | −703.16826 | 1.106 | 6.6630 |
| VASP | r2scan+rvv10 | 600 | In6Zr2Ta4F46 | 14.618 | 16 | −704.74696 | 0.116 | 1.3530 |
| VASP | r2scan+rvv10 | 600 | In6Zr2Ta4F46 | 14.973 | 16 | −704.86140 | −0.029 | 0.7315 |
| VASP | r2scan+rvv10 | 600 | In6Zr2Ta4F46 | 14.107 | 16 | −703.90775 | 0.779 | 2.2330 |
| VASP | r2scan+rvv10 | 600 | In6Zr2Ta4F46 | 14.622 | 16 | −704.87245 | 0.050 | 0.5121 |
| VASP | r2scan+rvv10 | 600 | In6Zr2Ta4F46 | 14.780 | 16 | −704.90219 | −0.027 | 0.3876 |
| VASP | r2scan+rvv10 | 600 | In6Zr2Ta4F46 | 14.230 | 16 | −703.23411 | 0.994 | 6.4701 |
| VASP | r2scan+rvv10 | 600 | In6Zr2Ta4F46 | 14.759 | 16 | −704.85459 | −0.003 | 0.9288 |
| VASP | r2scan+rvv10 | 600 | In6Zr2Ta4F46 | 14.842 | 16 | −704.87752 | −0.037 | 0.9066 |
| VASP | r2scan+rvv10 | 600 | In6Zr2Ta4F46 | 14.916 | 16 | −704.88409 | −0.040 | 0.8877 |
| VASP | r2scan+rvv10 | 600 | In6Zr2Ta4F46 | 14.239 | 16 | −703.32961 | 0.935 | 4.6997 |
| VASP | r2scan+rvv10 | 600 | In6Zr2Ta4F46 | 14.768 | 16 | −704.77094 | 0.061 | 0.8888 |
| VASP | r2scan+rvv10 | 600 | In6Zr2Ta4F46 | 15.020 | 16 | −704.84960 | −0.032 | 0.7570 |
| VASP | r2scan+rvv10 | 600 | In6Zr2Ta4F46 | 14.451 | 16 | −700.21855 | 2.270 | 12.9509 |
| VASP | r2scan+rvv10 | 600 | In6Zr2Ta4F46 | 14.980 | 16 | −704.54785 | 0.186 | 1.4869 |
| VASP | r2scan+rvv10 | 600 | In6Zr2Ta4F46 | 15.145 | 16 | −704.72862 | 0.061 | 0.8784 |
| VASP | r2scan+rvv10 | 600 | In6Zr2Ta4F46 | 15.322 | 16 | −704.79239 | 0.008 | 0.6221 |
| VASP | r2scan+rvv10 | 600 | In6Zr2Ta4F46 | 15.431 | 16 | −704.79803 | −0.015 | 0.6193 |
| VASP | r2scan+rvv10 | 600 | In6Zr2Ta4F46 | 14.028 | 16 | −704.31921 | 0.555 | 2.0196 |
| VASP | r2scan+rvv10 | 600 | In6Zr2Ta4F46 | 14.484 | 16 | −704.96605 | −0.007 | 0.5761 |
| VASP | r2scan+rvv10 | 600 | In6Zr2Ta4F46 | 14.566 | 16 | −704.97617 | −0.035 | 0.5680 |
| VASP | r2scan+rvv10 | 600 | In6Zr2Ta4F46 | 13.887 | 16 | −704.44716 | 0.496 | 1.1849 |
| VASP | r2scan+rvv10 | 600 | In6Zr2Ta4F46 | 14.307 | 16 | −705.00160 | 0.016 | 0.3665 |
| VASP | r2scan+rvv10 | 600 | In6Zr2Ta4F46 | 14.420 | 16 | −705.01535 | −0.055 | 0.3858 |
| VASP | r2scan+rvv10 | 600 | In6Zr2Ta4F46 | 14.072 | 16 | −704.46806 | 0.431 | 2.9766 |
| VASP | r2scan+rvv10 | 600 | In6Zr2Ta4F46 | 14.488 | 16 | −704.98494 | −0.005 | 0.9530 |
| VASP | r2scan+rvv10 | 600 | In6Zr2Ta4F46 | 14.565 | 16 | −704.99427 | −0.025 | 0.9336 |
| VASP | r2scan+rvv10 | 600 | In6Zr2Ta4F46 | 14.292 | 16 | −704.03673 | 0.625 | 2.7326 |
| VASP | r2scan+rvv10 | 600 | In6Zr2Ta4F46 | 14.783 | 16 | −704.87201 | −0.006 | 0.5283 |
| VASP | r2scan+rvv10 | 600 | In6Zr2Ta4F46 | 14.907 | 16 | −704.89312 | −0.027 | 0.5302 |
| VASP | r2scan+rvv10 | 600 | In6Zr2Ta4F46 | 14.098 | 16 | −703.20441 | 1.026 | 7.2701 |
| VASP | r2scan+rvv10 | 600 | In6Zr2Ta4F46 | 14.627 | 16 | −704.74382 | 0.098 | 1.3661 |
| VASP | r2scan+rvv10 | 600 | In6Zr2Ta4F46 | 15.064 | 16 | −704.86422 | −0.047 | 0.5284 |
| VASP | r2scan+rvv10 | 600 | In6Zr2Ta4F46 | 13.878 | 16 | −704.37395 | 0.542 | 1.4642 |
| VASP | r2scan+rvv10 | 600 | In6Zr2Ta4F46 | 14.321 | 16 | −704.99038 | 0.000 | 0.7374 |
| VASP | r2scan+rvv10 | 600 | In6Zr2Ta4F46 | 14.416 | 16 | −705.00120 | −0.043 | 0.7347 |
| VASP | r2scan+rvv10 | 600 | In6Zr2Ta4F46 | 14.028 | 16 | −704.42270 | 0.490 | 1.6604 |
| VASP | r2scan+rvv10 | 600 | In6Zr2Ta4F46 | 14.490 | 16 | −705.01827 | −0.035 | 0.7011 |
| VASP | r2scan+rvv10 | 600 | In6Zr2Ta4F46 | 14.089 | 16 | −703.72164 | 0.777 | 5.6097 |
| VASP | r2scan+rvv10 | 600 | In6Zr2Ta4F46 | 14.617 | 16 | −704.84554 | 0.039 | 1.1931 |
| VASP | r2scan+rvv10 | 600 | In6Zr2Ta4F46 | 14.863 | 16 | −704.89689 | −0.036 | 0.7047 |
| VASP | r2scan+rvv10 | 600 | In6Zr2Ta4F46 | 14.142 | 16 | −703.50137 | 0.928 | 4.2314 |
| VASP | r2scan+rvv10 | 600 | In6Zr2Ta4F46 | 14.671 | 16 | −704.85612 | 0.004 | 0.8540 |
| VASP | r2scan+rvv10 | 600 | In6Zr2Ta4F46 | 14.779 | 16 | −704.88272 | −0.040 | 0.8359 |
| VASP | r2scan+rvv10 | 600 | In6Zr2Ta4F46 | 13.878 | 16 | −705.09838 | 0.122 | 0.9537 |
| VASP | r2scan+rvv10 | 600 | In6Zr2Ta4F46 | 14.021 | 16 | −705.14943 | 0.021 | 0.6930 |
| VASP | r2scan+rvv10 | 600 | In6Zr2Ta4F46 | 14.096 | 16 | −705.15378 | −0.006 | 0.5815 |
| VASP | r2scan+rvv10 | 600 | In6Zr2Ta4F46 | 14.776 | 16 | −705.01094 | −0.078 | 0.5611 |
| VASP | r2scan+rvv10 | 600 | In6Zr2Ta4F46 | 14.648 | 16 | −705.04585 | −0.091 | 0.5736 |
| VASP | r2scan+rvv10 | 600 | In6Zr2Ta4F46 | 14.422 | 16 | −705.06656 | −0.010 | 0.6094 |
| VASP | r2scan+rvv10 | 600 | In6Zr2Ta4F46 | 14.682 | 16 | −705.02341 | −0.047 | 0.8314 |
| VASP | r2scan+rvv10 | 600 | In6Zr2Ta4F46 | 14.599 | 16 | −705.03876 | −0.066 | 0.8508 |
| VASP | r2scan+rvv10 | 600 | In6Zr2Ta4F46 | 14.464 | 16 | −705.04565 | −0.005 | 0.8804 |
| VASP | r2scan+rvv10 | 600 | In6Zr2Ta4F46 | 14.328 | 16 | −705.01817 | −0.019 | 0.9198 |
| VASP | r2scan+rvv10 | 600 | In6Zr2Ta4F46 | 14.388 | 16 | −705.02648 | −0.026 | 0.9105 |
| VASP | r2scan+rvv10 | 600 | In6Zr2Ta4F46 | 14.989 | 16 | −704.90366 | −0.056 | 0.8173 |
| VASP | r2scan+rvv10 | 600 | In6Zr2Ta4F46 | 14.928 | 16 | −704.91214 | −0.070 | 0.8268 |
| VASP | r2scan+rvv10 | 600 | In6Zr2Ta4F46 | 14.739 | 16 | −704.91774 | −0.023 | 0.8549 |
| VASP | r2scan+rvv10 | 600 | In6Zr2Ta4F46 | 15.295 | 16 | −704.79316 | −0.010 | 0.6360 |
| VASP | r2scan+rvv10 | 600 | In6Zr2Ta4F46 | 14.389 | 16 | −704.96880 | 0.010 | 0.7411 |
| VASP | r2scan+rvv10 | 600 | In6Zr2Ta4F46 | 14.502 | 16 | −704.99703 | −0.040 | 0.7170 |
| VASP | r2scan+rvv10 | 600 | In6Zr2Ta4F46 | 14.945 | 16 | −704.92097 | −0.111 | 0.4942 |
| VASP | r2scan+rvv10 | 600 | In6Zr2Ta4F46 | 14.886 | 16 | −704.92854 | −0.063 | 0.4996 |
| VASP | r2scan+rvv10 | 600 | In6Zr2Ta4F46 | 14.778 | 16 | −704.93428 | −0.048 | 0.5017 |
| VASP | r2scan+rvv10 | 600 | In6Zr2Ta4F46 | 15.317 | 16 | −704.79468 | 0.003 | 0.6125 |
